# Searches of neighbouring compositions: Sr5Ti9Hg3PbO27

DFT here is VASP in r²SCAN+rVV10. “The potential” is a learned interatomic potential.

Sr2Ti4HgPbO12, as DFT relaxed it:
P2/m; a 7.805, b 7.784, c 7.824, α 90.0, β 90.1, γ 90.0
Sr 1h 0.500 0.500 0.500
Sr 1a 0.000 0.000 0.000
Sr 1g 0.500 0.000 0.500
Sr 1c 0.000 0.000 0.500
Ti 4o 0.247 0.252 0.746
Ti 4o 0.252 0.247 0.249
Hg 1f 0.000 0.500 0.500
Hg 1d 0.500 0.000 0.000
Pb 1b 0.000 0.500 0.000
Pb 1e 0.500 0.500 0.000
O 4o 0.255 0.216 0.513
O 2m 0.694 0.000 0.196
O 2n 0.196 0.500 0.308
O 4o 0.487 0.281 0.258
O 4o 0.757 0.278 0.987
O 2n 0.760 0.500 0.264
O 2m 0.260 0.000 0.242
O 4o 0.013 0.214 0.753
Sr has 10 or 12 O at 2.55–2.92 Å; Ti has 6 O at 1.85–2.09 Å; Hg has 2 O at 2.15 Å; Pb has 10 or 12 O at 2.57–2.95 Å.

The relaxation of Sr2Ti4HgPbO12 on the coarser k-mesh, printed by the script:
step   energy/eV  volume/Å³  force/(eV/Å)  pressure/GPa  cycles
   1  -662.40761    472.141        0.1259         1.394       9
   2  -662.42692    475.331        0.0098         0.055      14

VASP's OSZICAR for Sr2Ti4HgPbO12, on the final 3×3×3 k-mesh:
       N       E                     dE             d eps       ncg     rms          rms(c)
DAV:   1    -0.662697208636E+03   -0.66270E+03   -0.95400E+00  7896   0.209E+01    0.204E+01
DAV:   2    -0.662502722891E+03    0.19449E+00   -0.99710E-01  8168   0.107E+01    0.125E+01
DAV:   3    -0.662552323148E+03   -0.49600E-01   -0.37575E-01  8336   0.660E+00    0.265E+00
DAV:   4    -0.662487392415E+03    0.64931E-01   -0.10201E-01  8600   0.375E+00    0.923E-01
DAV:   5    -0.662489607624E+03   -0.22152E-02   -0.31801E-02  8680   0.106E+00    0.644E-01
DAV:   6    -0.662489761452E+03   -0.15383E-03   -0.30983E-03  8568   0.385E-01    0.148E-01
DAV:   7    -0.662489719553E+03    0.41899E-04   -0.73609E-04  7872   0.233E-01    0.140E-01
DAV:   8    -0.662489727280E+03   -0.77272E-05   -0.15186E-04  6808   0.900E-02    0.482E-02
DAV:   9    -0.662489728344E+03   -0.10638E-05   -0.12449E-05  3560   0.457E-02
   1 F= -.66248973E+03 E0= -.66248973E+03  d E =-.395353E-41

HgO, as DFT relaxed it:
Pnma; a 6.643, b 5.510, c 3.526, α 90.0, β 90.0, γ 90.0
Hg 4c 0.615 0.750 0.749
O 4c 0.864 0.750 0.085
Hg has 2 O at 2.03–2.04 Å.

The relaxation of HgO on the coarser k-mesh, printed by the script:
step   energy/eV  volume/Å³  force/(eV/Å)  pressure/GPa  cycles
   1  -221.35669    133.957        0.0763        -1.792       9
   2  -221.37649    131.292        0.0732        -1.032      11
   3  -221.39059    128.233        0.0065         0.202      13
   4  -221.39096    128.588        0.0019         0.152      13
   5  -221.39083    129.062        0.0023        -0.042      12

VASP's OSZICAR for HgO, on the final 7×4×4 k-mesh:
       N       E                     dE             d eps       ncg     rms          rms(c)
DAV:   1    -0.221415066733E+03   -0.22142E+03   -0.15884E+00  6824   0.135E+01    0.219E+00
DAV:   2    -0.221392512959E+03    0.22554E-01   -0.14449E-01  8128   0.366E+00    0.125E+00
DAV:   3    -0.221391704628E+03    0.80833E-03   -0.10939E-02  7768   0.140E+00    0.513E-01
DAV:   4    -0.221391571877E+03    0.13275E-03   -0.11739E-03  7304   0.272E-01    0.102E-01
DAV:   5    -0.221391577781E+03   -0.59046E-05   -0.22545E-04  7704   0.161E-01    0.442E-02
DAV:   6    -0.221391578786E+03   -0.10047E-05   -0.20376E-05  5808   0.563E-02
   1 F= -.22139158E+03 E0= -.22139158E+03  d E =-.292791-116

SrTiO3, as DFT relaxed it:
Pm-3m; a 3.897, b 3.897, c 3.897, α 90.0, β 90.0, γ 90.0
Sr 1a 0.000 0.000 0.000
Ti 1b 0.500 0.500 0.500
O 3c 0.500 0.000 0.500
Sr has 12 O at 2.76 Å; Ti has 6 O at 1.95 Å.

The relaxation of SrTiO3 on the coarser k-mesh, printed by the script:
step  energy/eV  volume/Å³  force/(eV/Å)  pressure/GPa  cycles
   1  -69.40062     59.767             0        -1.803       8
   2  -69.40406     59.182             0         0.051      10

VASP's OSZICAR for SrTiO3, on the final 6×6×6 k-mesh:
       N       E                     dE             d eps       ncg     rms          rms(c)
DAV:   1    -0.694370584682E+02   -0.69437E+02   -0.95429E-01  2400   0.866E+00    0.730E+00
DAV:   2    -0.694224707137E+02    0.14588E-01   -0.84081E-02  3072   0.373E+00    0.432E+00
DAV:   3    -0.694247934798E+02   -0.23228E-02   -0.42350E-02  3184   0.237E+00    0.137E+00
DAV:   4    -0.694199428251E+02    0.48507E-02   -0.11657E-02  3360   0.127E+00    0.229E-01
DAV:   5    -0.694199394523E+02    0.33728E-05   -0.57242E-04  2448   0.142E-01    0.310E-01
DAV:   6    -0.694199454261E+02   -0.59738E-05   -0.40999E-05  2976   0.651E-02    0.153E-02
DAV:   7    -0.694199464688E+02   -0.10427E-05   -0.30991E-06  2480   0.120E-02
   1 F= -.69419946E+02 E0= -.69419946E+02  d E =-.674109E-17

The lowest states of the two searches for Sr3Ti6Hg2PbO18, in the potential:
group  atoms  Å³/atom  meV/atom
P1        60    11.71       0.0
P1        60    11.69       0.3
P1        60    11.71       0.4
P1        60    11.69       0.5
P1        60    11.71       0.6
P1        60    11.69       0.6
P1        60    11.70       0.7
P1        60    11.71       0.7
P1        60    11.70       0.8
P1        60    11.69       0.8
P1        60    11.68       0.9
Cm        60    11.68       1.0

The lowest of them:
P1; a 6.713, b 10.964, c 10.988, α 119.7, β 90.1, γ 90.3
Sr 0.500 0.504 0.498
Sr 0.832 0.337 0.167
Sr 0.820 0.842 0.174
Sr 0.164 0.173 0.336
Sr 0.162 0.673 0.838
Sr 0.162 0.674 0.342
Ti 0.651 0.175 0.846
Ti 0.332 0.841 0.675
Ti 0.324 0.338 0.166
Ti 0.314 0.344 0.676
Ti 0.992 0.507 0.505
Ti 0.667 0.177 0.337
Ti 0.662 0.680 0.839
Ti 0.664 0.676 0.339
Ti 0.328 0.843 0.177
Ti 0.988 0.511 0.004
Ti 0.988 0.014 0.506
Ti 0.006 0.007 0.009
Hg 0.496 0.000 0.006
Hg 0.815 0.341 0.675
Hg 0.151 0.168 0.833
Hg 0.496 0.512 0.009
Pb 0.835 0.850 0.678
Pb 0.484 0.019 0.516
O 0.887 0.095 0.898
O 0.805 0.078 0.152
O 0.840 0.831 0.892
O 0.134 0.909 0.090
O 0.194 0.912 0.842
O 0.160 0.165 0.104
O 0.533 0.979 0.739
O 0.490 0.265 0.280
O 0.500 0.798 0.003
O 0.479 0.012 0.274
O 0.498 0.721 0.728
O 0.518 0.199 0.009
O 0.201 0.414 0.571
O 0.087 0.400 0.800
O 0.186 0.156 0.555
O 0.427 0.232 0.772
O 0.553 0.266 0.539
O 0.470 0.507 0.795
O 0.855 0.323 0.401
O 0.828 0.612 0.942
O 0.823 0.105 0.664
O 0.765 0.353 0.934
O 0.850 0.070 0.397
O 0.830 0.560 0.664
O 0.514 0.740 0.230
O 0.483 0.732 0.482
O 0.508 0.486 0.218
O 0.821 0.573 0.413
O 0.869 0.589 0.176
O 0.830 0.833 0.421
O 0.198 0.643 0.059
O 0.169 0.923 0.592
O 0.171 0.429 0.326
O 0.155 0.666 0.585
O 0.160 0.387 0.055
O 0.160 0.893 0.324
Sr has 10 to 12 O at 2.47–2.98 Å; Ti has 6 O at 1.82–2.13 Å; Hg has 3 to 6 O at 2.18–2.74 Å; Pb has 6 or 8 O at 2.38–2.86 Å.

The lowest states of the two searches for Sr3Ti5Hg2PbO16, in the potential:
group  atoms  Å³/atom  meV/atom
P1        54    12.13       0.0
P1        54    12.13       0.0
Cc        54    12.14       0.1
P1        54    12.12       0.1
P1        54    12.12       0.3
P1        54    12.05       0.4
P1        54    12.12       0.8
P1        54    12.13       0.8
P1        54    12.12       0.8
P1        54    12.12       0.8
P1        54    12.13       1.0
P1        54    12.05       1.2

The lowest of them:
P1; a 5.517, b 5.552, c 21.556, α 90.1, β 97.3, γ 90.2
Sr 0.046 0.011 0.590
Sr 0.136 0.017 0.769
Sr 0.861 0.020 0.228
Sr 0.544 0.512 0.589
Sr 0.635 0.517 0.769
Sr 0.951 0.014 0.408
Ti 0.403 0.024 0.315
Ti 0.995 0.517 0.498
Ti 0.329 0.015 0.131
Ti 0.183 0.517 0.862
Ti 0.090 0.517 0.679
Ti 0.903 0.517 0.315
Ti 0.498 0.021 0.498
Ti 0.796 0.512 0.131
Ti 0.680 0.018 0.863
Ti 0.590 0.017 0.680
Hg 0.240 0.037 0.947
Hg 0.238 0.548 0.045
Hg 0.710 0.537 0.947
Hg 0.808 0.047 0.046
Pb 0.350 0.533 0.224
Pb 0.442 0.537 0.406
O 0.321 0.004 0.046
O 0.480 0.986 0.410
O 0.386 0.777 0.855
O 0.164 0.746 0.325
O 0.666 0.751 0.315
O 0.121 0.676 0.127
O 0.886 0.680 0.872
O 0.609 0.774 0.145
O 0.343 0.748 0.689
O 0.104 0.487 0.775
O 0.328 0.982 0.227
O 0.288 0.483 0.954
O 0.840 0.744 0.678
O 0.244 0.236 0.499
O 0.074 0.495 0.593
O 0.256 0.739 0.498
O 0.729 0.502 0.046
O 0.938 0.494 0.410
O 0.989 0.180 0.872
O 0.664 0.241 0.315
O 0.158 0.240 0.323
O 0.542 0.272 0.146
O 0.473 0.277 0.855
O 0.012 0.176 0.128
O 0.841 0.244 0.678
O 0.674 0.989 0.775
O 0.903 0.497 0.227
O 0.670 0.983 0.954
O 0.349 0.248 0.688
O 0.764 0.751 0.507
O 0.523 0.992 0.593
O 0.753 0.247 0.507
Sr has 11 or 12 O at 2.52–2.96 Å; Ti has 5 or 6 O at 1.81–2.20 Å, not counting longer bonds; Hg has 2 or 4 O at 2.03–2.49 Å; Pb has 7 or 10 O at 2.43–2.95 Å.

The lowest states of the two searches for Sr4Ti6Hg2PbO19, in the potential:
group  atoms  Å³/atom  meV/atom
P1        32    14.78       0.0
P1        32    14.44       4.3
P1        64    14.83       7.8
P1        64    14.81       9.2
P1        64    14.74      12.0
P1        64    14.71      14.1
P1        64    14.54      19.7
P1        64    14.43      21.2
P1        64    14.38      21.5
P1        64    14.46      22.3
P1        64    14.53      22.5
P1        64    14.37      22.8

The lowest of them:
P1; a 6.548, b 8.047, c 9.676, α 71.6, β 79.1, γ 81.6
Sr 0.096 0.193 0.126
Sr 0.796 0.815 0.464
Sr 0.907 0.703 0.078
Sr 0.057 0.356 0.467
Ti 0.217 0.886 0.566
Ti 0.324 0.780 0.284
Ti 0.632 0.105 0.079
Ti 0.999 0.104 0.820
Ti 0.931 0.494 0.791
Ti 0.583 0.396 0.269
Hg 0.414 0.561 0.924
Hg 0.561 0.958 0.782
Pb 0.455 0.451 0.635
O 0.121 0.497 0.950
O 0.535 0.633 0.195
O 0.469 0.922 0.612
O 0.098 0.671 0.300
O 0.086 0.691 0.665
O 0.438 0.718 0.458
O 0.810 0.505 0.630
O 0.398 0.979 0.127
O 0.144 0.964 0.382
O 0.442 0.340 0.453
O 0.858 0.368 0.268
O 0.156 0.949 0.929
O 0.836 0.265 0.938
O 0.796 0.986 0.203
O 0.137 0.311 0.731
O 0.733 0.990 0.919
O 0.712 0.621 0.886
O 0.477 0.289 0.154
O 0.022 0.050 0.639
Sr has 6 to 8 O at 2.42–2.84 Å; Ti has 4 to 6 O at 1.71–2.16 Å, not counting any longer bonds; Hg has 2 O at 1.97–2.02 Å; Pb has 4 O at 2.23–2.41 Å; Ti–Ti contacts of 3.04 Å.

The lowest states of the two searches for Sr3Ti5HgPbO15, in the potential:
group  atoms  Å³/atom  meV/atom
P1        50    11.78       0.0
P1        50    11.77       0.1
P1        50    11.77       0.1
P1        50    11.77       0.4
P1        50    11.77       0.4
P1        50    11.77       0.4
P1        50    11.78       6.1
P1        50    11.79       6.7
P1        50    11.78       6.8
P1        50    11.78       6.8
P1        50    11.78       6.9
P1        50    11.78       6.9

The lowest of them:
P1; a 5.479, b 5.492, c 22.772, α 83.5, β 83.4, γ 60.1
Sr 0.884 0.934 0.297
Sr 0.586 0.630 0.196
Sr 0.684 0.736 0.895
Sr 0.384 0.440 0.795
Sr 0.084 0.140 0.696
Sr 0.785 0.839 0.595
Ti 0.635 0.672 0.046
Ti 0.832 0.883 0.447
Ti 0.534 0.579 0.348
Ti 0.232 0.279 0.250
Ti 0.935 0.975 0.148
Ti 0.133 0.185 0.548
Ti 0.334 0.378 0.946
Ti 0.031 0.086 0.847
Ti 0.733 0.787 0.747
Ti 0.433 0.488 0.647
Hg 0.482 0.538 0.496
Hg 0.186 0.233 0.398
Pb 0.282 0.311 0.100
Pb 0.984 0.009 0.000
O 0.295 0.863 0.095
O 0.588 0.118 0.194
O 0.884 0.477 0.293
O 0.182 0.657 0.392
O 0.496 0.120 0.493
O 0.808 0.833 0.092
O 0.065 0.169 0.193
O 0.431 0.406 0.292
O 0.604 0.828 0.392
O 0.069 0.949 0.492
O 0.108 0.646 0.195
O 0.355 0.933 0.292
O 0.772 0.237 0.392
O 0.896 0.549 0.492
O 0.778 0.347 0.094
O 0.790 0.302 0.591
O 0.088 0.669 0.691
O 0.385 0.926 0.790
O 0.684 0.266 0.891
O 0.983 0.546 0.990
O 0.244 0.378 0.592
O 0.615 0.616 0.691
O 0.865 0.968 0.791
O 0.209 0.232 0.890
O 0.473 0.568 0.991
O 0.560 0.144 0.691
O 0.905 0.448 0.791
O 0.172 0.745 0.890
O 0.504 0.047 0.992
O 0.318 0.850 0.593
Sr has 12 O at 2.52–2.97 Å; Ti has 6 O at 1.84–2.12 Å; Hg has 4 or 5 O at 2.27–2.71 Å; Pb has 9 or 11 O at 2.44–2.96 Å.

The lowest states of the two searches for Sr2Ti4HgPbO12, in the potential:
group    atoms  Å³/atom  meV/atom
P2/m        40    11.80       0.0
P2/m        40    11.80       0.0
P42/mnm     40    11.80       0.2
P42/mnm     40    11.80       0.2
P2/m        40    11.80       0.4
P2/m        40    11.80       0.4
P42/m       40    11.80       0.8
P42/m       40    11.80       0.8
Cmmm        40    11.80       1.0
Cmmm        40    11.80       1.0
Pnnm        40    11.80       1.3
Pnnm        40    11.80       1.3

The lowest of them:
P2/m; a 7.783, b 7.774, c 7.803, α 90.0, β 90.1, γ 90.0
Sr 1h 0.500 0.500 0.500
Sr 1a 0.000 0.000 0.000
Sr 1g 0.500 0.000 0.500
Sr 1c 0.000 0.000 0.500
Ti 4o 0.246 0.251 0.746
Ti 4o 0.253 0.247 0.248
Hg 1f 0.000 0.500 0.500
Hg 1d 0.500 0.000 0.000
Pb 1b 0.000 0.500 0.000
Pb 1e 0.500 0.500 0.000
O 4o 0.255 0.216 0.512
O 2m 0.694 0.000 0.195
O 2n 0.196 0.500 0.308
O 4o 0.487 0.282 0.258
O 4o 0.757 0.279 0.988
O 2n 0.761 0.500 0.265
O 2m 0.261 0.000 0.240
O 4o 0.012 0.214 0.753
Sr has 10 or 12 O at 2.54–2.92 Å; Ti has 6 O at 1.84–2.09 Å; Hg has 2 O at 2.14 Å; Pb has 10 or 12 O at 2.56–2.95 Å.

The lowest states of the two searches for Sr3Ti6Hg3PbO19, in the potential:
group  atoms  Å³/atom  meV/atom
P1        64    14.18       0.0
P1        64    14.00       0.9
P1        64    14.02       1.9
P1        64    14.02       2.9
P1        64    14.22       4.7
P1        64    14.11       8.4
P1        64    14.63      15.5
P1        64    14.67      16.0
P1        64    14.66      16.0
P1        64    14.34      16.0
P1        64    15.10      17.0
P1        64    14.11      17.8

The lowest of them:
P1; a 7.882, b 11.481, c 11.799, α 113.8, β 104.6, γ 98.4
Sr 0.011 0.573 0.010
Sr 0.144 0.437 0.388
Sr 0.328 0.974 0.571
Sr 0.504 0.491 0.956
Sr 0.615 0.389 0.349
Sr 0.812 0.967 0.551
Ti 0.528 0.231 0.530
Ti 0.069 0.280 0.802
Ti 0.000 0.477 0.670
Ti 0.471 0.798 0.243
Ti 0.487 0.708 0.501
Ti 0.299 0.450 0.165
Ti 0.204 0.279 0.589
Ti 0.687 0.257 0.796
Ti 0.582 0.513 0.678
Ti 0.904 0.787 0.258
Ti 0.994 0.704 0.513
Ti 0.807 0.448 0.167
Hg 0.951 0.199 0.027
Hg 0.308 0.756 0.907
Hg 0.066 0.926 0.826
Hg 0.467 0.158 0.973
Hg 0.838 0.796 0.951
Hg 0.572 0.895 0.806
Pb 0.235 0.062 0.214
Pb 0.670 0.060 0.205
O 0.023 0.821 0.426
O 0.086 0.490 0.173
O 0.264 0.693 0.500
O 0.375 0.379 0.535
O 0.557 0.638 0.632
O 0.231 0.360 0.965
O 0.908 0.374 0.782
O 0.733 0.429 0.596
O 0.106 0.160 0.651
O 0.441 0.549 0.350
O 0.369 0.628 0.121
O 0.470 0.823 0.403
O 0.554 0.883 0.969
O 0.063 0.632 0.842
O 0.557 0.183 0.373
O 0.896 0.163 0.821
O 0.242 0.305 0.187
O 0.397 0.909 0.177
O 0.157 0.869 0.679
O 0.720 0.867 0.284
O 0.564 0.416 0.141
O 0.788 0.731 0.527
O 0.531 0.341 0.722
O 0.218 0.423 0.749
O 0.760 0.377 0.969
O 0.678 0.605 0.865
O 0.008 0.312 0.508
O 0.638 0.136 0.601
O 0.891 0.540 0.351
O 0.806 0.615 0.147
O 0.448 0.131 0.125
O 0.987 0.980 0.983
O 0.045 0.577 0.595
O 0.287 0.134 0.478
O 0.500 0.145 0.806
O 0.837 0.289 0.177
O 0.027 0.836 0.169
O 0.597 0.895 0.646
Sr has 7 to 9 O at 2.45–2.91 Å; Ti has 4 to 6 O at 1.74–2.16 Å, not counting any longer bonds; Hg has 2 to 4 O at 1.95–2.44 Å; Pb has 4 or 5 O at 2.20–2.63 Å; Ti–Ti contacts of 2.88–2.97 Å.
